# Thermal expansion and heat capacity: Al5Bi2Cl21, polymorph S458

The nominal charges in Al5Bi2Cl21 are Al +3, Bi +3 and Cl -1.

Thermal expansion and heat capacity of polymorph S458, from harmonic phonons in the learned potential
| At 300 K | Value | Error bar | The bar covers |
| --- | --- | --- | --- |
| Volume expansion, first order (10⁻⁶/K) | 67.3 | ±2.6 | supercell, mesh and strain; the two theories; the potential against DFT |
| Volume expansion, quasi-harmonic over volume (10⁻⁶/K) | 64.7 | ±4.4 | the two theories; the fit's range; the potential against DFT |
| Grüneisen parameter, αBV/Cv | 0.65 | ±0.02 | supercell, mesh and strain; the two theories; the potential against DFT |
| Cp (J/(K mol of atoms)) | 22.98 | ±0.03 | supercell, mesh and strain; the expansion's bar |
| Vibrational entropy (J/(K mol of atoms)) | 31.57 | ±0.01 | supercell, mesh and strain; the potential against DFT |
| Static bulk modulus (GPa) | 14.6 | ±0.1 | supercell, mesh and strain; the potential against DFT |
| Bulk modulus, quasi-harmonic over volume (GPa) | 13.0 | ±0.4 | the fit's range; the potential against DFT |
| Cp (J/(g K)) | 0.496 | ±0.001 | supercell, mesh and strain; the expansion's bar |
| Debye temperature of the hot limit, from the mean square frequency (K) | 435 | not calculated | nothing |

Linear expansion of S458 at 300 K, to first order (10⁻⁶/K)
| Run | Along a | Along b | Along c | Least principal value | Middle | Greatest |
| --- | --- | --- | --- | --- | --- | --- |
| Main | 5.0 | −26.7 | 38.3 | −36.6 | 9.3 | 94.6 |
| Repeated with other settings | 5.0 | −34.1 | 38.5 | −46.4 | 9.9 | 103.4 |

Against temperature
| T (K) | Volume expansion, first order (10⁻⁶/K) | Volume expansion, quasi-harmonic over volume (10⁻⁶/K) | Cp, first order (J/(g K)) | Bulk modulus, quasi-harmonic over volume (GPa) |
| --- | --- | --- | --- | --- |
| 100 | 51.4 | 49.2 | 0.292 | 14.1 |
| 200 | 63.7 | 61.2 | 0.443 | 13.5 |
| 300 | 67.3 | 64.7 | 0.496 | 13.0 |

Sources of the error bar on the first-order volume expansion of S458, added in quadrature
| Source | Arithmetic | Change (10⁻⁶/K) |
| --- | --- | --- |
| supercell, mesh and strain | 66.92 − 67.32 | −0.40 |
| the two theories | 64.74 − 67.32 | −2.58 |
| the potential against DFT | 67.32 × (1.00²/1.00 − 1) | 0.00 |

Limits and warnings
No bar covers anharmonicity beyond the quasi-harmonic level or the functional's error. The test against DFT enters only as overall ratios of the forces in a fixed cell, and strains nothing, so the potential's error can be far over these bars, most of all in the bulk modulus.
With the force constants interpolated between the supercell's own wave vectors, S458 has imaginary modes down to 0.27i THz, which are left out of any sum that meets them. At q = (−1/5, 1/5, 0) in the conventional cell's reciprocal axes, interpolation gives 0.27i THz, and a supercell that holds that wave vector gives 0.29 THz. So that mode is an artefact of the interpolation.
In S458 42% of the rms force at 600 K isn't harmonic, so its values at that temperature and above are rough.
For Bi in S458 41% of the rms force isn't harmonic at 300 K, so that element's motion is rough from there.
No separate long-range electric term is added to the phonons, so the splitting of longitudinal from transverse optical modes is missing at Γ and rough near it.
Values above room temperature assume that the phase survives.

Wall time and hardware
The relaxation and the phonons at rest, under strain and at each volume, with their tests, in the learned potential, for S458 (56 atoms in the cell): 79 s on one H100 and 20 CPU cores, both shared with up to five other calculations.
